# A search for the full decomposition for F2-1: TaVAu2O6

Its self-consistent runs, the preliminary ones and those for corrections included. Energies and band edges depend on the cutoff and k-points, and different programs and functionals share no zero
| Program | Functional | Cutoff (eV) | Cell | Å³/atom | k-points | Energy (eV) | Pressure (GPa) | Largest force (eV/Å) |
| --- | --- | --- | --- | --- | --- | --- | --- | --- |
| VASP | r2scan+rvv10 (spin) | 500 | Au4O6 | 13.332 | 12 | −233.86840 |  | 0.1084 |
| VASP | r2scan+rvv10 | 600 | Au4O6 | 12.980 | 10 | −233.91432 | 0.124 | 0.0066 |
| VASP | r2scan+rvv10 | 600 | Au4O6 | 12.980 | 44 | −233.91464 | 0.140 | 0.0081 |
| VASP | r2scan+rvv10 (spin) | 500 | Ta8V8O40 | 16.388 | 5 | −921.61437 |  | 0.3401 |
| VASP | r2scan+rvv10 | 600 | Ta8V8O40 | 15.836 | 4 | −921.91395 | −0.046 | 0.0164 |
| VASP | r2scan+rvv10 | 600 | Ta8V8O40 | 15.836 | 13 | −921.91415 | −0.034 | 0.0148 |
| VASP | r2scan+rvv10 (spin) | 500 | Ta3Au2 | 17.547 | 12 | −251.80914 |  | 0.2391 |
| VASP | r2scan+rvv10 | 600 | Ta3Au2 | 17.354 | 18 | −251.91512 | 0.178 | 0.0177 |
| VASP | r2scan+rvv10 (spin) | 500 | Ta3Au2 | 17.354 | 35 | −251.84693 |  | 0.1255 |
| VASP | r2scan+rvv10 | 500 | Ta3Au2 | 17.354 | 35 | −251.84693 |  | 0.1272 |
| VASP | r2scan+rvv10 | 600 | Ta3Au2 | 17.354 | 65 | −251.88451 | 0.203 | 0.0837 |
| VASP | r2scan+rvv10 (spin) | 500 | V2Au4 | 16.917 | 18 | −229.83620 |  | 0.4022 |
| VASP | r2scan+rvv10 (spin) | 600 | V2Au4 | 16.483 | 24 | −230.07251 | −0.032 | 0.0023 |
| VASP | r2scan+rvv10 | 500 | V2Au4 | 16.483 | 60 | −228.70876 |  | 0.2094 |
| VASP | r2scan+rvv10 (spin) | 500 | V2Au4 | 16.483 | 60 | −229.99499 |  | 0.0082 |
| VASP | r2scan+rvv10 (spin) | 500 | V2Au4 | 16.483 | 60 | −230.07784 |  | 0.1763 |
| VASP | r2scan+rvv10 (spin) | 500 | V4Au8 | 16.483 | 36 | −460.26166 |  | 0.1210 |
| VASP | r2scan+rvv10 (spin) | 500 | V4Au8 | 16.483 | 36 | −460.16031 |  | 0.1746 |
| VASP | r2scan+rvv10 (spin) | 500 | V4Au8 | 16.483 | 47 | −460.36052 |  | 0.0903 |
| VASP | r2scan+rvv10 (spin) | 500 | V2Au4 | 16.483 | 62 | −229.99717 |  | 0.0174 |
| VASP | r2scan+rvv10 (spin) | 500 | V4Au8 | 16.483 | 76 | −460.44495 |  | 0.1356 |
| VASP | r2scan+rvv10 (spin) | 600 | V4Au8 | 16.486 | 23 | −460.60103 | −0.048 | 0.0315 |
| VASP | r2scan+rvv10 (spin) | 600 | V4Au8 | 16.486 | 122 | −460.60837 | −0.095 | 0.0372 |
| VASP | r2scan+rvv10 (spin) | 500 | V6Au2 | 14.289 | 8 | −194.28178 |  | 0.0000 |
| VASP | r2scan+rvv10 (spin) | 600 | V6Au2 | 14.123 | 10 | −194.41495 | 0.217 | 0.0000 |
| VASP | r2scan+rvv10 | 500 | V6Au2 | 14.123 | 19 | −194.16401 |  | 0.0000 |
| VASP | r2scan+rvv10 (spin) | 500 | V6Au2 | 14.123 | 19 | −194.31541 |  | 0.0000 |
| VASP | r2scan+rvv10 (spin) | 500 | V6Au2 | 14.123 | 35 | −194.50560 |  | 0.0505 |
| VASP | r2scan+rvv10 (spin) | 500 | V6Au2 | 14.123 | 39 | −194.24953 |  | 0.1006 |
| VASP | r2scan+rvv10 (spin) | 500 | V12Au4 | 14.123 | 24 | −388.45838 |  | 0.0823 |
| VASP | r2scan+rvv10 (spin) | 600 | V6Au2 | 14.413 | 19 | −194.61796 | −0.021 | 0.0020 |
| VASP | r2scan+rvv10 (spin) | 600 | V6Au2 | 14.413 | 58 | −194.62678 | 0.014 | 0.0065 |
